# Inelastic neutron scattering: Tl2GaRhF6, polymorph S6

The nominal charges in Tl2GaRhF6 are Tl +1, Ga +1, Rh +3 and F -1.

Inelastic neutron scattering of polymorph S6: peaks of a powder's coherent one-phonon spectrum at 20 K, from the learned potential's phonons, averaged over Q from 2 to 10 1/Å
A peak is a bin, 0.98 meV wide, that stands over three combined standard errors above the dip between it and any higher one. The search starts after the first bin that lies wholly above 0.1 THz, and at most the ten highest are listed.
| Energy (meV) | THz | S (fm² per meV and atom) | Standard error of S over ten batches of directions |
| --- | --- | --- | --- |
| 2.4 | 0.59 | 0.3426 | ±0.0060 |
| 10.3 | 2.49 | 0.1878 | ±0.0038 |
| 13.2 | 3.20 | 0.1359 | ±0.0028 |
| 15.2 | 3.67 | 0.0914 | ±0.0011 |
| 20.1 | 4.85 | 0.0627 | ±0.0009 |
| 24.0 | 5.80 | 0.0589 | ±0.0010 |
| 28.9 | 6.99 | 0.0557 | ±0.0009 |
| 30.8 | 7.46 | 0.0867 | ±0.0013 |
| 32.8 | 7.93 | 0.0679 | ±0.0010 |
| 34.8 | 8.41 | 0.0719 | ±0.0011 |

Limits and warnings
The bars cover the sampling alone. Incoherent scattering, absorption, scattering by several phonons and the modes' widths are left out, as is which Q and E an instrument can reach.
In S6 54% of the rms force at 600 K isn't harmonic, so its values at that temperature and above are rough.
For Tl in S6 50% of the rms force isn't harmonic at 300 K, so that element's motion is rough from there.
No separate long-range electric term is added to the phonons, so the splitting of longitudinal from transverse optical modes is missing at Γ and rough near it.
Neutrons are strongly absorbed by natural Rh, and that absorption is left out.

Wall time and hardware
The phonons, the pair distributions and the neutron spectra together, in the learned potential, for S6 (40 atoms in the cell): 61 s on one H100 and 20 CPU cores, both shared with up to five other calculations.
